# Local structure and the atoms' vibrations: CaAlSClO, polymorph S302

The nominal charges in CaAlSClO are Ca +2, Al +3, S -2, Cl -1 and O -2.

Local structure and the atoms' vibrations of polymorph S302: near contacts, from the learned potential's harmonic phonons
| Pair | Contacts in the primitive cell | Mean length (Å) | Static variance (Å²) | Thermal σ² at 20 K (Å²) | At 300 K | Range of lengths (Å) | Range of σ² at 300 K |
| --- | --- | --- | --- | --- | --- | --- | --- |
| Al–O | 8 | 1.744 | 0.0001 | 0.0022 | 0.0024 | 1.735 to 1.752 | 0.0023 to 0.0025 |
| Ca–O | 4 | 2.306 | 0.0000 | 0.0038 | 0.0063 | 2.306 to 2.306 | 0.0063 to 0.0063 |
| Al–S | 8 | 2.268 | 0.0000 | 0.0027 | 0.0038 | 2.263 to 2.273 | 0.0037 to 0.0038 |
| S–Cl from 3.47 Å | 8 | 3.558 | 0.0071 | 0.0055 | 0.0158 | 3.473 to 3.642 | 0.0141 to 0.0176 |
| S–Cl from 3.86 Å | 4 | 3.859 | 0.0000 | 0.0055 | 0.0171 | 3.859 to 3.859 | 0.0171 to 0.0171 |
| Ca–S | 8 | 2.926 | 0.0035 | 0.0047 | 0.0121 | 2.867 to 2.985 | 0.0097 to 0.0145 |
| Cl–Cl | 8 | 3.414 | 0.0124 | 0.0052 | 0.0140 | 3.229 to 3.501 | 0.0116 to 0.0152 |
| Ca–Cl | 16 | 2.851 | 0.0058 | 0.0049 | 0.0135 | 2.789 to 2.981 | 0.0100 to 0.0214 |

The atoms' vibrations in S302, where β is the reduced partition function ratio for a nominal isotope one unit heavier than the element's mean mass
| Element | Kinetic energy at 300 K (meV) | Mean force constant (N/m) | 1000 ln β per mass unit at 300 K | At 600 K |
| --- | --- | --- | --- | --- |
| O | 57.39 | 279 | 42.36 | 11.91 |
| Al | 53.17 | 351 | 19.90 | 5.46 |
| S | 44.43 | 151 | 6.61 | 1.72 |
| Cl | 41.01 | 64 | 2.37 | 0.60 |
| Ca | 41.58 | 91 | 2.64 | 0.67 |

Limits and warnings
The motion is harmonic, so the peaks are symmetric. These values have no error bar of their own.
For Cl in S302 41% of the rms force isn't harmonic at 600 K, so that element's motion is rough from there.
No separate long-range electric term is added to the phonons, so the splitting of longitudinal from transverse optical modes is missing at Γ and rough near it.
A shell ends at the widest gap in its distances that begins within 1.35 times the shortest. For loose contacts a small change of structure can move that end far, so their counts and means can't be compared between polymorphs. The S–Cl contacts stop at 3.859 Å, and the next is at 4.887 Å. The Cl–Cl contacts stop at 3.501 Å, and the next is at 4.544 Å.

Wall time and hardware
The phonons, the pair distributions and the neutron spectra together, in the learned potential, for S302 (20 atoms in the cell): 10 s on one H100 and 20 CPU cores, both shared with up to five other calculations.
